# A search for the whole electrode reaction for F1-1: AlAg10B5Se6S8

Its self-consistent runs, the preliminary ones and those for corrections included. Energies and band edges depend on the cutoff and k-points, and different programs and functionals share no zero
| Program | Functional | Cutoff (eV) | Cell | Å³/atom | k-points | Energy (eV) | Pressure (GPa) | Largest force (eV/Å) |
| --- | --- | --- | --- | --- | --- | --- | --- | --- |
| VASP | r2scan+rvv10 (spin) | 500 | Ag8Se4 | 20.184 | 10 | −208.00235 |  | 0.0681 |
| VASP | r2scan+rvv10 | 600 | Ag8Se4 | 19.681 | 12 | −208.23296 | 0.037 | 0.0096 |
| VASP | r2scan+rvv10 (spin) | 500 | Ag8Se4 | 19.681 | 24 | −208.08990 |  | 0.0085 |
| VASP | r2scan+rvv10 | 500 | Ag8Se4 | 19.681 | 24 | −208.08989 |  | 0.0120 |
| VASP | r2scan+rvv10 | 600 | Ag8Se4 | 19.681 | 48 | −208.24038 | 0.020 | 0.0089 |
| VASP | r2scan+rvv10 (spin) | 500 | B16S24 | 23.506 | 5 | −323.49082 |  | 0.0999 |
| VASP | r2scan+rvv10 | 600 | B16S24 | 19.635 | 4 | −324.35520 | 0.008 | 0.0024 |
| VASP | r2scan+rvv10 | 600 | B16S24 | 19.640 | 4 | −324.35700 | 0.004 | 0.0013 |
| VASP | r2scan+rvv10 | 600 | B16S24 | 19.640 | 12 | −324.35863 | 0.064 | 0.0032 |
| VASP | r2scan+rvv10 (spin) | 500 | Al2Ag2S4 | 21.269 | 8 | −89.36711 |  | 0.0320 |
| VASP | r2scan+rvv10 | 600 | Al2Ag2S4 | 20.979 | 5 | −89.34473 | −0.000 | 0.0049 |
| VASP | r2scan+rvv10 | 600 | Al2Ag2S4 | 20.979 | 20 | −89.42156 | −0.012 | 0.0684 |
| VASP | r2scan+rvv10 (spin) | 500 | Al2Ag2Se4 | 24.587 | 6 | −113.18006 |  | 0.0151 |
| VASP | r2scan+rvv10 | 600 | Al2Ag2Se4 | 24.345 | 5 | −113.10797 | −0.010 | 0.0080 |
| VASP | r2scan+rvv10 | 600 | Al2Ag2Se4 | 24.345 | 18 | −113.23320 | −0.107 | 0.0951 |
| VASP | r2scan+rvv10 (spin) | 500 | Li16Ag10 | 16.644 | 4 | −255.78472 |  | 0.0268 |
| VASP | r2scan+rvv10 | 600 | Li16Ag10 | 16.288 | 4 | −256.07207 | 0.005 | 0.0150 |
| VASP | r2scan+rvv10 (spin) | 500 | Li16Ag10 | 16.288 | 8 | −255.66946 |  | 0.0608 |
| VASP | r2scan+rvv10 | 500 | Li16Ag10 | 16.288 | 8 | −255.66945 |  | 0.0631 |
| VASP | r2scan+rvv10 | 600 | Li16Ag10 | 16.288 | 10 | −255.95654 | 0.003 | 0.0563 |
| VASP | r2scan+rvv10 (spin) | 500 | Li8B7 | 10.120 | 10 | −87.21470 |  | 0.0824 |
| VASP | r2scan+rvv10 | 600 | Li8B7 | 10.092 | 14 | −87.23189 | 0.002 | 0.0067 |
| VASP | r2scan+rvv10 | 600 | Li8B7 | 10.092 | 42 | −87.24188 | −0.116 | 0.0066 |
| VASP | r2scan+rvv10 (spin) | 500 | Li2S1 | 15.193 | 10 | −20.48585 |  | 0.0000 |
| VASP | r2scan+rvv10 | 600 | Li2S1 | 15.218 | 8 | −20.48852 | 0.004 | 0.0000 |
| VASP | r2scan+rvv10 | 600 | Li2S1 | 15.218 | 22 | −20.49586 | −0.152 | 0.0000 |
| VASP | r2scan+rvv10 (spin) | 500 | Li2Se1 | 17.959 | 10 | −26.54861 |  | 0.0000 |
| VASP | r2scan+rvv10 | 600 | Li2Se1 | 17.710 | 8 | −26.54874 | −0.004 | 0.0000 |
| VASP | r2scan+rvv10 | 600 | Li2Se1 | 17.710 | 20 | −26.55889 | −0.231 | 0.0000 |
| VASP | r2scan+rvv10 (spin) | 500 | Li2Al1Ag1 | 15.445 | 8 | −34.39136 |  | 0.0000 |
| VASP | r2scan+rvv10 (spin) | 600 | Li2Al1Ag1 | 15.303 | 10 | −34.37548 | −0.009 | 0.0000 |
| VASP | r2scan+rvv10 | 600 | Li2Al1Ag1 | 15.303 | 72 | −34.40856 | −0.185 | 0.0000 |
| VASP | r2scan+rvv10 (spin) | 500 | Ag2Li2 | 15.945 | 12 | −46.17970 |  | 0.0000 |
| VASP | r2scan+rvv10 | 600 | Ag2Li2 | 15.832 | 21 | −46.16756 | −0.049 | 0.0000 |
| VASP | r2scan+rvv10 (spin) | 500 | Ag2Li2 | 15.832 | 48 | −46.18369 |  | 0.0000 |
| VASP | r2scan+rvv10 | 500 | Ag2Li2 | 15.832 | 48 | −46.18368 |  | 0.0000 |
| VASP | r2scan+rvv10 | 600 | Ag2Li2 | 15.832 | 180 | −46.22216 | −0.615 | 0.0000 |
| VASP | r2scan+rvv10 (spin) | 500 | Al1Li2Ag3 | 15.593 | 13 | −72.17881 |  | 0.0810 |
| VASP | r2scan+rvv10 | 600 | Al1Li2Ag3 | 15.215 | 17 | −72.30621 | 0.023 | 0.0183 |
| VASP | r2scan+rvv10 (spin) | 500 | Al1Li2Ag3 | 15.215 | 38 | −72.14513 |  | 0.0578 |
| VASP | r2scan+rvv10 | 500 | Al1Li2Ag3 | 15.215 | 38 | −72.14513 |  | 0.0510 |
| VASP | r2scan+rvv10 | 600 | Al1Li2Ag3 | 15.215 | 62 | −72.22540 | 0.103 | 0.0352 |
